# Local structure and the atoms' vibrations: CeV3SbF20, polymorph S37

The nominal charges in CeV3SbF20 are Ce +3, V +4, Sb +5 and F -1.

Local structure and the atoms' vibrations of polymorph S37: near contacts, from the learned potential's harmonic phonons
| Pair | Contacts in the primitive cell | Mean length (Å) | Static variance (Å²) | Thermal σ² at 20 K (Å²) | At 300 K | Range of lengths (Å) | Range of σ² at 300 K |
| --- | --- | --- | --- | --- | --- | --- | --- |
| V–F | 36 | 1.855 | 0.0110 | 0.0023 | 0.0030 | 1.679 to 2.023 | 0.0016 to 0.0058 |
| Sb–F | 12 | 1.886 | 0.0024 | 0.0016 | 0.0019 | 1.849 to 1.972 | 0.0016 to 0.0026 |
| Ce–F | 14 | 2.351 | 0.0011 | 0.0029 | 0.0058 | 2.324 to 2.427 | 0.0053 to 0.0077 |

The atoms' vibrations in S37, where β is the reduced partition function ratio for a nominal isotope one unit heavier than the element's mean mass
| Element | Kinetic energy at 300 K (meV) | Mean force constant (N/m) | 1000 ln β per mass unit at 300 K | At 600 K |
| --- | --- | --- | --- | --- |
| F | 48.43 | 164 | 18.68 | 5.08 |
| V | 51.42 | 584 | 9.41 | 2.59 |
| Sb | 46.63 | 865 | 2.47 | 0.68 |
| Ce | 40.79 | 230 | 0.55 | 0.14 |

Limits and warnings
The motion is harmonic, so the peaks are symmetric. These values have no error bar of their own.
The potential has no spins, so magnetic order, its heat capacity and its coupling to the lattice are left out.
In S37 58% of the rms force at 600 K isn't harmonic, so its values at that temperature and above are rough.
For F in S37 44% of the rms force isn't harmonic at 300 K, so that element's motion is rough from there.
No separate long-range electric term is added to the phonons, so the splitting of longitudinal from transverse optical modes is missing at Γ and rough near it.

Wall time and hardware
The phonons, the pair distributions and the neutron spectra together, in the learned potential, for S37 (50 atoms in the cell): 80 s on one H100 and 20 CPU cores, both shared with up to five other calculations.
